# The study of self-trapping for S1: ErAs3O9

Its other runs
| Program | Run | Functional | Cutoff or basis | Atoms | k-mesh | Energy (eV) | Levels round the gap (eV) |
| --- | --- | --- | --- | --- | --- | --- | --- |
| VASP | supercell | pbesol | 300 eV | 104 | one point | −716.36769 | 2.648 2.662 6.405 6.805 |
| VASP | supercell | r2scan+rvv10 | 420 eV | 104 | one point | −1231.72897 | 1.914 1.918 6.472 6.898 |
| VASP | neutral supercell distorted for a carrier | pbesol | 300 eV | 104 | one point | −715.56176 | 3.188 4.013 6.373 6.751 |
| VASP | neutral supercell distorted for a carrier | pbesol | 300 eV | 104 | one point | −715.75751 | 3.142 3.492 6.373 6.759 |
| VASP | neutral supercell distorted for a carrier | pbesol | 300 eV | 104 | one point | −715.50691 | 3.213 4.064 6.372 6.751 |
| VASP | neutral supercell distorted for a carrier | pbesol | 300 eV | 104 | one point | −715.48642 | 3.203 4.085 6.370 6.750 |
| VASP | neutral supercell distorted for a carrier | pbesol | 300 eV | 104 | one point | −715.49335 | 3.242 4.080 6.372 6.750 |
| VASP | neutral supercell distorted for a carrier | r2scan+rvv10 | 420 eV | 104 | one point | −1230.80309 | 2.716 3.470 6.426 6.830 |
| VASP | supercell | pbesol | 300 eV | 104 | one point | −716.36501 | 2.652 2.662 6.406 6.805 |
| VASP | neutral supercell distorted for a carrier | pbesol | 300 eV | 104 | one point | −715.90425 | 3.270 3.273 6.379 6.759 |
| VASP | neutral supercell distorted for a carrier | pbesol | 300 eV | 104 | one point | −715.88270 | 3.295 3.354 6.380 6.757 |
| VASP | neutral supercell distorted for a carrier | pbesol | 300 eV | 104 | one point | −715.91901 | 3.239 3.256 6.387 6.771 |
| VASP | neutral supercell distorted for a carrier | pbesol | 300 eV | 104 | one point | −716.02997 | 3.150 3.157 6.381 6.763 |
| VASP | neutral supercell distorted for a carrier | pbesol | 300 eV | 104 | one point | −715.93542 | 3.206 3.315 6.379 6.760 |
| VASP | neutral supercell distorted for a carrier | pbesol | 300 eV | 104 | one point | −716.04676 | 3.114 3.133 6.388 6.773 |
| VASP | neutral supercell distorted for a carrier | r2scan+rvv10 | 420 eV | 104 | one point | −1231.33270 | 2.494 2.516 6.436 6.843 |
